# The study of a defect in HSE06 for S6: PtPb3Cl10

Its self-consistent runs, the preliminary ones and those for corrections included. Energies and band edges depend on the cutoff and k-points, and different programs and functionals share no zero. A gap that is reported also takes in k-points off these meshes
| Program | Functional | Cutoff (eV) | Cell | Å³/atom | k-points | Energy (eV) | Band edges on its mesh (eV) | Pressure (GPa) | Largest force (eV/Å) |
| --- | --- | --- | --- | --- | --- | --- | --- | --- | --- |
| Our DFT code | r2scan+rvv10 | 500 | Pb6Pt2Cl20 | 26.602 | 7 | −118261.75330 | 3.6287 5.6699 | −0.016 | 0.0199 |
| Our DFT code | r2scan+rvv10 | 500 | Pb6Pt2Cl20 | 26.591 | 7 | −118261.75445 | 3.6405 5.6675 | 0.000 | 0.0028 |
| Our DFT code | r2scan+rvv10 | 500 | Pb6Pt2Cl20 | 26.591 | 21 | −118261.75451 | 3.6406 5.6409 | 0.000 | 0.0027 |
| Our DFT code | r2scan (the frozen core as stored) | 500 | Pb6Pt2Cl20 | 26.591 | 7 | −118300.23648 | 3.6470 5.6852 | 0.873 | 0.0209 |
| Our DFT code | r2scan (the frozen core as stored) | 500 | Pb6Pt2Cl20 | 26.591 | 21 | −118300.23654 | 3.6472 5.6583 | 0.873 | 0.0209 |
| Our DFT code | r2scan (the frozen core as stored) | 500 | Pb6Pt2Cl20 | 26.591 | 21 | −118300.23654 | 3.6472 5.6583 |  |  |
| Our DFT code | hse06 (the frozen core as stored) | 500 | Pb6Pt2Cl20 | 26.591 | 4 | −118139.11399 | 3.2161 6.0757 |  |  |
| Our DFT code | r2scan (the frozen core as stored) | 500 | Pb6Pt2Cl20 | 26.591 | 10 | −118300.23652 | 3.6445 5.6659 | 0.873 | 0.0208 |
| VASP | r2scan | 330 | Pb6Pt2Cl20 | 26.591 | 10 | −592.21430 |  | 0.649 | 0.0164 |
| VASP | r2scan+rvv10 | 330 | Pb6Pt2Cl20 | 26.591 | 10 | −585.39733 |  | −0.141 | 0.0169 |
| Our DFT code | r2scan | 500 | Pb6Pt2Cl20 | 26.591 | 7 | −118300.27961 | 3.6507 5.6888 | 0.889 | 0.0190 |
| Our DFT code | r2scan | 500 | Pb6Pt2Cl20 | 26.591 | 21 | −118300.27967 | 3.6509 5.6618 | 0.889 | 0.0190 |
| Our DFT code | r2scan | 500 | Pb6Pt2Cl20 | 26.591 | 7 | −118300.27961 | 3.6507 5.6888 |  |  |
| Our DFT code | r2scan | 500 | Pb6Pt2Cl20 | 26.591 | 13 | −118300.27966 | 3.6507 5.6693 |  |  |

Its other runs
| Program | Run | Functional | Cutoff or basis | Atoms | k-mesh | Charge | Energy (eV) | Levels round the gap (eV) |
| --- | --- | --- | --- | --- | --- | --- | --- | --- |
| VASP | supercell | pbesol | 300 eV | 56 | one point |  | −206.13701 | 1.082 1.083 2.993 3.060 |
| VASP | supercell | pbesol | 300 eV | 56 | one point | -1 | −202.74025 | 0.951 0.983 2.930 2.972 |
| VASP | supercell | pbesol | 300 eV | 56 | one point | +1 | −204.67525 | 0.875 0.921 0.962 2.866 |
| VASP | supercell | pbesol | 300 eV | 56 | one point | +1 | −204.67961 | 0.900 0.946 0.985 2.856 |
| VASP | supercell | pbesol | 300 eV | 56 | one point | +1 | −204.92294 | 1.026 1.056 2.728 2.952 |
| VASP | supercell | pbesol | 300 eV | 56 | one point | -1 | −202.73892 | 0.950 0.988 2.930 2.969 |
| VASP | supercell | pbesol | 300 eV | 56 | one point |  | −203.72106 | 0.909 0.937 2.888 2.925; 0.897 0.938 0.978 2.902 |
| VASP | supercell | pbesol | 300 eV | 56 | one point |  | −203.72382 | 0.912 0.947 2.886 2.931; 0.901 0.942 0.988 2.900 |
| VASP | supercell | pbesol | 300 eV | 56 | one point |  | −203.72407 | 0.914 0.940 2.887 2.924; 0.898 0.942 0.983 2.901 |
| VASP | supercell | r2scan+rvv10 | 330 eV | 56 | one point |  | −1170.73705 | 1.345 1.364 3.460 3.518 |
| VASP | supercell | r2scan+rvv10 | 330 eV | 56 | one point | -1 | −1130.41633 | 1.256 1.298 3.427 3.464 |
| VASP | supercell | r2scan+rvv10 | 330 eV | 56 | one point | +1 | −1133.23921 | 1.338 1.407 3.213 3.463 |
| VASP | supercell distorted for a carrier | pbesol | 300 eV | 56 | one point | -1 | −201.62348 | 1.223 2.445 2.813 2.867 |
| VASP | supercell distorted for a carrier | pbesol | 300 eV | 56 | one point | -1 | −201.80217 | 1.409 2.305 2.797 2.841 |
| VASP | supercell distorted for a carrier | pbesol | 300 eV | 56 | one point | -1 | −201.70901 | 1.210 2.162 2.786 2.834 |
| VASP | supercell distorted for a carrier | r2scan+rvv10 | 330 eV | 56 | one point | -1 | −1129.35257 | 1.801 2.705 3.287 3.324 |
| VASP | supercell distorted for a carrier | r2scan+rvv10 | 330 eV | 56 | one point | -1 | −1129.26662 | 1.600 2.571 3.269 3.316 |
| VASP | supercell | pbesol | 300 eV | 56 | one point | -1 | −202.73855 | 0.950 0.985 2.928 2.969 |
| VASP | supercell | pbesol | 300 eV | 56 | one point | -1 | −202.74121 | 0.954 0.986 2.930 2.970 |
| VASP | supercell | pbesol | 300 eV | 56 | one point |  | −206.13465 | 1.082 1.086 2.994 3.059 |
| VASP | supercell | hse06 | 330 eV | 56 | one point | +1 | −234.79941 | 0.891 1.000 3.717 3.871 |
| VASP | supercell | hse06 | 330 eV | 56 | one point |  | −235.53583 | 0.888 0.915 3.846 3.916 |
| VASP | supercell | hse06 | 330 eV | 56 | one point | -1 | −231.60913 | 0.824 0.846 3.814 3.855 |
| VASP | supercell | hse06 | 330 eV | 56 | one point |  | −232.66082 | 0.833 0.872 3.860 3.900; 0.846 0.877 1.873 3.861 |
